# Excerpts of the magnetic runs: Cr2SnCl10 (part 2 of 4)

These runs are our DFT code's, and start from VASP's structure. Unless another functional is named they are based on r²SCAN, with a Hubbard U where the polymorph has one.

The nominal charges in Cr2SnCl10 are Cr +3, Sn +4 and Cl -1.

The order that is called the lowest from here on, polymorph S5
uuuuuuuu in 100/010/001
It lies 0.001 meV a primitive cell above uuuuuuuudddddddd in 100/020/001, and is taken because a near-tie goes to the earlier supercell in a fixed list, and to parallel spins.

Heisenberg fit, E = −Σ J s·s′ over pairs of unit spins within 12.5 Å, polymorph S5: 33 orders, rms energy 92.126 meV, rms miss of an order that is left out 0.769 meV
pair   distance (Å)  pairs a cell  J (meV)         error (meV)
Cr–Cr  3.46–3.48     12            6.843           0.022
Cr–Cr  5.99–6.01     18            0.310           0.015
Cr–Cr  6.01–6.02     6             0.283           0.028
Cr–Cr  6.93–6.94     10            -0.100          0.023
Cr–Cr  6.95–6.95     2             0.027           0.060
Cr–Cr  9.16–9.18     16            not determined
Cr–Cr  9.18–9.19     8             not determined
Cr–Cr  10.39–10.40   10            not determined
Cr–Cr  10.41–10.42   14            0.006           0.011
Cr–Cr  11.98–11.98   8             -0.008          0.011
Cr–Cr  12.01–12.02   24            0.001           0.008
Cr–Cr  12.43–12.44   8             not determined
Cr–Cr  12.45–12.47   5             not determined
Cr–Cr  12.47–12.49   7             not determined
Cr–Cr  12.49–12.50   6             not determined

Our DFT code, HSE06, polymorph S5, the lowest order, run in supercell 100/020/001
Crystal: 104 atoms, lattice volume = 2993.782 Å³
Magnetization: 48.0000 μB (472.0000 up, 424.0000 down)
Absolute magnetization: 54.3329 μB (∫|ρ↑−ρ↓|, with the PAW one-centre terms)
E sigma→0 (E₀):  -188791.802834 eV

Our DFT code, HSE06, polymorph S5, a rival (uuuuuuuudddddddd in 100/020/001), run in supercell 100/020/001
Crystal: 104 atoms, lattice volume = 2993.782 Å³
Magnetization: 0.0000 μB (448.0000 up, 448.0000 down)
Absolute magnetization: 54.3334 μB (∫|ρ↑−ρ↓|, with the PAW one-centre terms)
E sigma→0 (E₀):  -188791.802840 eV

That rival above the lowest order, polymorph S5. It is the closest among the orders that fit one supercell with the lowest, kept their moments before the hybrid and differ from it in the fitted pairs' alignments. The hybrid's difference is rounded to a hundredth of a meV
functional  meV a primitive cell
r²SCAN+U    -0.001
HSE06       -0.000

Classical Monte Carlo on the fitted couplings, without anisotropy, polymorph S5. Those that aren't determined keep the damped fit's own values. The order parameter m is the root of the spins' share in their strongest wavevector, and the other columns are the largest cell's. χ is from the net moment's mean square with nothing subtracted, so in a cell with a net moment it grows with the cell
T (K)  m, 512 spins  m, 1728 spins  m, 4096 spins  C (k_B a spin)  χ (μB/T a spin)  net moment / saturation  wavevector
5.87   0.790         0.801          0.858          0.89            9.74             0.082                    0 0.5 0
7.8    0.753         0.711          0.839          1.03            4.91             0.066                    0 0.5 0
10     0.747         0.780          0.730          1.11            19.4             0.149                    0 0.5 0
12.8   0.703         0.609          0.695          1.11            4.92             0.085                    0 0.5 0
17     0.714         0.622          0.550          1.05            17.3             0.185                    0 0.5 0
21     0.623         0.604          0.570          0.97            13.2             0.179                    0 0.5 0
27.9   0.571         0.529          0.466          1.26            8.14             0.164                    0 0.375 0
37     0.505         0.397          0.332          1.41            6.69             0.171                    0 0.25 0
49.1   0.327         0.201          0.143          1.36            0.735            0.064                    0 0.25 0
60.7   0.251         0.151          0.104          1.04            0.289            0.045                    0 0.125 0
77     0.226         0.133          0.090          0.63            0.102            0.030                    0 0.375 0
99.5   0.221         0.126          0.084          0.32            0.0514           0.024                    0 0.25 0

Peaks in that Monte Carlo, polymorph S5
spins  peak of m's variance (K)  maximum of smoothed C (K)  its height (k_B a spin)
512    14.2                      42.6                       1.71
1728   17.02                     42.6                       1.41
4096   18.83                     45.7                       1.50
peak of m's variance for 8 sets of couplings drawn from the fit's errors, each cooled through half as many temperatures, 512 spins (K): 8.71, 18.66, 16.92, 20.51, 23.71, 16.64, 23.48, 10.03
their standard deviation (K): 5.59
m at the lowest temperature (1.76 K), from the smallest cell to the largest: 0.908, 0.968, 0.968
the largest cell's strongest wavevector at the 37 temperatures below the peak: 0 0.5 0 at 37
its highest m there: 0.968

The lowest order after its own relaxation in r²SCAN+U+D4, polymorph S5
state         atoms  volume (Å³ an atom)  space group  E (eV)        gap (eV)  moments (μB)
lowest order  52     28.786               P2_1         -94616.83989  2.951     Cr +2.86,+2.86,+2.86,+2.86,+2.86,+2.86,+2.86,+2.86



Our DFT code, the lowest of the runs with spin–orbit coupling, polymorph S5. Fully relativistic potentials give this energy a zero of its own.
  R²SCAN+U gives a shell that isn't half full too little orbital moment, in an f shell by several times, so its orbital and total
  moments here are unreliable
Magnetization: |M| = 23.9941 μB,  M = (+23.9940, +0.0288, -0.0599) μB
E sigma→0 (E₀):  -94549.455601 eV
--- Hubbard shell moments (per corrected site; Tr N in electrons; μ in μ_B) ---
  shell 0 (Cr): Tr N=4.3760  μ_S=(+3.1118, +0.0037, -0.0078)  μ_L=(-0.0184, +0.0001, +0.0001)  μ=(+3.0935, +0.0038, -0.0077)
  shell 1 (Cr): Tr N=4.3773  μ_S=(+3.1113, +0.0037, -0.0078)  μ_L=(-0.0183, -0.0001, +0.0001)  μ=(+3.0929, +0.0036, -0.0077)
  shell 2 (Cr): Tr N=4.3759  μ_S=(+3.1120, +0.0037, -0.0078)  μ_L=(-0.0184, -0.0001, +0.0001)  μ=(+3.0936, +0.0036, -0.0077)
  shell 3 (Cr): Tr N=4.3773  μ_S=(+3.1114, +0.0037, -0.0078)  μ_L=(-0.0183, +0.0001, +0.0001)  μ=(+3.0930, +0.0038, -0.0077)
  shell 4 (Cr): Tr N=4.3759  μ_S=(+3.1121, +0.0037, -0.0078)  μ_L=(-0.0183, -0.0001, +0.0000)  μ=(+3.0938, +0.0036, -0.0078)
  (the other shells' lines are left out)



Peaks in that Monte Carlo, polymorph S5
spins  peak of m's variance (K)  maximum of smoothed C (K)  its height (k_B a spin)
512    12.36                     44.5                       1.49
1728   24.64                     41.4                       1.60
4096   25.98                     44.5                       1.57
peak of m's variance for 8 sets of couplings drawn from the fit's errors, each cooled through half as many temperatures, 512 spins (K): 8.85, 9.53, 14.11, 13.58, 9.49, 13.77, 13.49, 13.48
their standard deviation (K): 2.29
m at the lowest temperature (1.76 K), from the smallest cell to the largest: 0.964, 0.974, 0.976
the largest cell's strongest wavevector at the 42 temperatures below the peak: 0 0.5 0 at 39; 0 0.375 0 at 3
its highest m there: 0.976

Our DFT code, high-frequency dielectric tensor by linear response in HSE06, polymorph S5, and the hybrid's share of exact exchange
  2.574    0.000   -0.006
  0.000    3.083   -0.000
 -0.006   -0.000    3.048
3 / trace = 3 / 8.705 = 0.345
Our DFT code warned that the k-mesh looks too coarse for this response.

On the structure relaxed in r2SCAN+EpsX+D4, polymorph S5 (52 atoms, P2_1, 28.095 Å³ an atom). The gaps are between the points of a coarse k-mesh, and so are upper limits
method and order              E (eV)        gap (eV)  net moment (μB)  moments (μB)
r2SCAN+EpsX+D4, lowest order  -94609.56733  6.267     24.0             Cr +2.78,+2.78,+2.78,+2.78,+2.78,+2.78,+2.78,+2.78
HSE06+D4, lowest order        -94405.86094  4.133     24.0             Cr +2.75,+2.75,+2.75,+2.75,+2.75,+2.75,+2.75,+2.75

The lowest order's own cell after that relaxation, and its moments over 0.3 μB, polymorph S5
a =   0.0001 -10.3285  -0.0000  (Å; length 10.329)
b = -11.9110   0.0001   0.0151  (Å; length 11.911)
c =   0.0995  -0.0000 -11.8754  (Å; length 11.876)
element  fractional position   moment (μB)
Cr       0.7504 0.4984 0.6259  +2.78
Cr       0.5841 0.4996 0.8753  +2.78
Cr       0.2505 0.5010 0.3744  +2.78
Cr       0.0841 0.4998 0.1249  +2.78
Cr       0.7510 0.4986 0.1257  +2.78
Cr       0.5836 0.4985 0.3750  +2.78
Cr       0.2510 0.5008 0.8746  +2.78
Cr       0.0836 0.5010 0.6253  +2.78

Starting structure, polymorph S12, as r²SCAN+rVV10 relaxed it
atoms  volume (Å³ an atom)
52     27.732

Our DFT code, linear response in r²SCAN+U, polymorph S12, in a first state, with U in = Cr 4.0 eV, cell repeated 1×1×1
Crystal: 52 atoms, lattice volume = 1442.081 Å³
Cr (atom 40 and its equivalents): n₀ = 4.3888, χ₀ = -0.2867 eV⁻¹, χ = -0.1423 eV⁻¹, U = 3.541 eV
Cr (atom 41 and its equivalents): n₀ = 4.3887, χ₀ = -0.2867 eV⁻¹, χ = -0.1423 eV⁻¹, U = 3.542 eV
Cr (atom 42 and its equivalents): n₀ = 4.3888, χ₀ = -0.2867 eV⁻¹, χ = -0.1423 eV⁻¹, U = 3.542 eV
Cr (atom 43 and its equivalents): n₀ = 4.3887, χ₀ = -0.2867 eV⁻¹, χ = -0.1423 eV⁻¹, U = 3.541 eV
Cr (atom 44 and its equivalents): n₀ = 4.3871, χ₀ = -0.2870 eV⁻¹, χ = -0.1423 eV⁻¹, U = 3.541 eV
Cr (atom 45 and its equivalents): n₀ = 4.3872, χ₀ = -0.2870 eV⁻¹, χ = -0.1423 eV⁻¹, U = 3.541 eV
Cr (atom 46 and its equivalents): n₀ = 4.3870, χ₀ = -0.2870 eV⁻¹, χ = -0.1423 eV⁻¹, U = 3.541 eV
Cr (atom 47 and its equivalents): n₀ = 4.3872, χ₀ = -0.2869 eV⁻¹, χ = -0.1423 eV⁻¹, U = 3.541 eV

Our DFT code, linear response in r²SCAN+U, polymorph S12, in the lowest state of the search below, with U in = Cr 3.54 eV, cell repeated 1×1×1
Crystal: 52 atoms, lattice volume = 1442.081 Å³
Cr (atom 40 and its equivalents): n₀ = 4.4012, χ₀ = -0.2909 eV⁻¹, χ = -0.1436 eV⁻¹, U = 3.527 eV
Cr (atom 41 and its equivalents): n₀ = 4.4012, χ₀ = -0.2909 eV⁻¹, χ = -0.1436 eV⁻¹, U = 3.528 eV
Cr (atom 42 and its equivalents): n₀ = 4.4012, χ₀ = -0.2909 eV⁻¹, χ = -0.1436 eV⁻¹, U = 3.528 eV
Cr (atom 43 and its equivalents): n₀ = 4.4012, χ₀ = -0.2909 eV⁻¹, χ = -0.1436 eV⁻¹, U = 3.527 eV
Cr (atom 44 and its equivalents): n₀ = 4.3996, χ₀ = -0.2912 eV⁻¹, χ = -0.1437 eV⁻¹, U = 3.527 eV
Cr (atom 45 and its equivalents): n₀ = 4.3996, χ₀ = -0.2912 eV⁻¹, χ = -0.1437 eV⁻¹, U = 3.527 eV
Cr (atom 46 and its equivalents): n₀ = 4.3995, χ₀ = -0.2912 eV⁻¹, χ = -0.1437 eV⁻¹, U = 3.527 eV
Cr (atom 47 and its equivalents): n₀ = 4.3997, χ₀ = -0.2911 eV⁻¹, χ = -0.1436 eV⁻¹, U = 3.527 eV

U by element, polymorph S12. The U used comes from the state before the last search, as the mean over that element's sites, and the last column is how far it moves when recalculated in that search's lowest state
element  U used (eV)  from             change (eV)
Cr       3.54         linear response  -0.01

Occupation-matrix control in r²SCAN+U, polymorph S12, Cr with 3 electrons: 12 of 12 starts converged, and the lowest 10 end within 1 meV an ion of each other
above lowest (eV an ion)  gap (eV)  moments (μB)
0.0000                    3.06      Cr |m| 2.83 to 2.83

Our DFT code, U-ramping in r²SCAN+U, polymorph S12 (some columns)
ramp step   1: up U = 0.0000 eV  F+E_penalty+E_count = -94627.87047498 eV  (n_scf = 21, accepted)
ramp step   2: up U = 0.2500 eV  F+E_penalty+E_count = -94626.72311130 eV  (n_scf = 11, accepted)
ramp step   3: up U = 0.5000 eV  F+E_penalty+E_count = -94625.58297559 eV  (n_scf = 11, accepted)
ramp step   4: up U = 1.0000 eV  F+E_penalty+E_count = -94623.32410675 eV  (n_scf = 12, accepted)
ramp step   5: up U = 1.5000 eV  F+E_penalty+E_count = -94621.09338045 eV  (n_scf = 12, accepted)
ramp step   6: up U = 2.2500 eV  F+E_penalty+E_count = -94617.79924150 eV  (n_scf = 13, accepted)
ramp step   7: up U = 3.0000 eV  F+E_penalty+E_count = -94614.56664775 eV  (n_scf = 12, accepted)
ramp step   8: up U = 3.5400 eV  F+E_penalty+E_count = -94612.27697887 eV  (n_scf = 12, accepted)

The routes to the ground state at that U, polymorph S12. Each is named for its start, which the run is free to leave. The fillings tried have the nominal charge's count of electrons, or one within an electron of it. Where none of them beat the state that the search began with, an element's lowest filling is that state's
route                          E (eV)        gap (eV)  moments (μB)
lowest of all                  -94612.27698  3.063     Cr +2.83,+2.83,+2.83,+2.83,+2.83,+2.83,+2.83,+2.83
each element's lowest filling  -94612.27697  3.061     Cr +2.83,+2.83,+2.83,+2.83,+2.83,+2.83,+2.83,+2.83
Our code's search              -94612.27698  3.064     Cr +2.83,+2.83,+2.83,+2.83,+2.83,+2.83,+2.83,+2.83
U-ramping                      -94612.27698  3.063     Cr +2.83,+2.83,+2.83,+2.83,+2.83,+2.83,+2.83,+2.83

Unlike fillings after relaxation of the cell and atoms in r²SCAN+U+D4, polymorph S12. The spin orders are calculated on filling 1
state      atoms  volume (Å³ an atom)  space group  E (eV)        gap (eV)  moments (μB)
filling 1  52     28.751               P2_1/m       -94616.79016  2.957     Cr +2.86,+2.86,+2.86,+2.86,+2.87,+2.87,+2.87,+2.87
filling 2  52     28.502               P2_1/m       -94606.68761  2.868     Cr +0.97,+0.95,+0.95,+0.97,+0.96,+0.96,+0.96,+0.96

The same in HSE06+D4, polymorph S12
state      E (eV)        gap (eV)  moments (μB)
filling 1  -94405.60504  4.03      Cr +2.79,+2.79,+2.79,+2.79,+2.79,+2.79,+2.79,+2.79
filling 2  -94396.66388  3.59      Cr +0.94,+0.92,+0.92,+0.94,+0.93,+0.93,+0.93,+0.93

The primitive cell to which the supercells and wavevectors below refer, and its spins, polymorph S12
a =  10.4177   0.0004  -0.0024  (Å; length 10.418)
b =  -0.0011  12.0073  -0.0176  (Å; length 12.007)
c =  -0.0039  -5.8664  11.9603  (Å; length 13.322)
element  fractional position   moment (μB)
Cr       0.8418 0.1522 0.5597  +2.86
Cr       0.6749 0.9019 0.5571  +2.86
Cr       0.3419 0.9018 0.5571  +2.86
Cr       0.1750 0.1521 0.5597  +2.86
Cr       0.8415 0.6518 0.5581  +2.87
Cr       0.6754 0.4024 0.5590  +2.87
Cr       0.3415 0.4022 0.5588  +2.87
Cr       0.1754 0.6517 0.5581  +2.87

Collinear spin orders in r²SCAN+U, polymorph S12: the lowest 14 of 23, each against parallel spins in its own supercell (rows of the matrix on the primitive cell)
supercell    spins             above parallel (meV a primitive cell)  gap (eV)
100/010/002  dddddddduuuuuuuu  0.002                                  2.96
100/010/002  ddddddddduuuuuuu  21.911                                 2.96
200/010/001  dduudduuuudduudd  31.452                                 2.99
100/020/001  ddddddddduuuuuuu  38.298                                 2.98
101/010/002  uuuduuuddddudddu  58.882                                 3.00
200/010/001  ddduuuuduuuddddu  62.348                                 3.04
100/010/001  uuuudddd          62.525                                 3.01
100/010/001  uudduudd          62.992                                 3.04
100/010/001  udduduud          63.906                                 3.02
100/010/002  dddduuuduuuudddd  69.326                                 3.00
100/010/001  uudduddu          90.143                                 3.02
100/020/001  dddddduuuuuuuudd  92.346                                 3.02
100/010/001  ududduuu          103.411                                2.99
200/010/001  dddduuduuududdud  112.098                                2.98

The order that is called the lowest from here on, polymorph S12
uuuuuuuu in 100/010/001

Heisenberg fit, E = −Σ J s·s′ over pairs of unit spins within 12.5 Å, polymorph S12: 23 orders, rms energy 100.072 meV, rms miss of an order that is left out 0.558 meV
pair   distance (Å)  pairs a cell  J (meV)         error (meV)
Cr–Cr  3.46–3.48     12            6.872           0.023
Cr–Cr  6.00–6.02     24            0.301           0.012
Cr–Cr  6.93–6.95     12            -0.070          0.020
Cr–Cr  9.16–9.19     24            -0.002          0.011
Cr–Cr  10.39–10.42   24            -0.008          0.010
Cr–Cr  11.93–11.98   8             not determined
Cr–Cr  12.01–12.03   24            0.003           0.009
Cr–Cr  12.40–12.45   14            -0.002          0.011
Cr–Cr  12.46–12.50   15            not determined

Our DFT code, HSE06, polymorph S12, the lowest order, run in supercell 100/010/002
Crystal: 104 atoms, lattice volume = 2990.058 Å³
Magnetization: 48.0000 μB (472.0000 up, 424.0000 down)
Absolute magnetization: 54.3389 μB (∫|ρ↑−ρ↓|, with the PAW one-centre terms)
E sigma→0 (E₀):  -188791.628303 eV

Our DFT code, HSE06, polymorph S12, a rival (dddddddduuuuuuuu in 100/010/002), run in supercell 100/010/002
Crystal: 104 atoms, lattice volume = 2990.058 Å³
Magnetization: 0.0000 μB (448.0000 up, 448.0000 down)
Absolute magnetization: 54.3394 μB (∫|ρ↑−ρ↓|, with the PAW one-centre terms)
E sigma→0 (E₀):  -188791.628306 eV

That rival above the lowest order, polymorph S12. It is the closest among the orders that fit one supercell with the lowest, kept their moments before the hybrid and differ from it in the fitted pairs' alignments. The hybrid's difference is rounded to a hundredth of a meV
functional  meV a primitive cell
r²SCAN+U    0.002
HSE06       -0.000

Classical Monte Carlo on the fitted couplings, without anisotropy, polymorph S12. Those that aren't determined keep the damped fit's own values. The order parameter m is the root of the spins' share in their strongest wavevector, and the other columns are the largest cell's. χ is from the net moment's mean square with nothing subtracted, so in a cell with a net moment it grows with the cell
T (K)  m, 512 spins  m, 1728 spins  m, 4096 spins  C (k_B a spin)  χ (μB/T a spin)  net moment / saturation  wavevector
5.85   0.745         0.841          0.806          0.86            10.3             0.085                    0 0 0.5
7.77   0.692         0.751          0.753          0.99            5.89             0.071                    0 0 0.5
10     0.769         0.676          0.685          1.10            12.8             0.120                    0 0 0.5
12.8   0.677         0.619          0.620          1.15            14.9             0.152                    0 0 0.375
16.9   0.666         0.595          0.576          1.08            27.8             0.245                    0 0 0.375
20.9   0.626         0.579          0.546          1.13            9.91             0.144                    0 0 0.5
27.8   0.588         0.484          0.438          1.16            10.2             0.187                    0 0 0.125
36.8   0.510         0.373          0.309          1.41            5.22             0.151                    0 0 0.25
48.9   0.315         0.201          0.147          1.25            0.812            0.068                    0 0 0.375
60.5   0.251         0.151          0.105          0.98            0.271            0.043                    0 0 0.25
77     0.227         0.132          0.090          0.69            0.111            0.031                    0 0.125 0.875

Peaks in that Monte Carlo, polymorph S12
spins  peak of m's variance (K)  maximum of smoothed C (K)  its height (k_B a spin)
512    14.2                      42.4                       1.72
1728   9.99                      42.4                       1.43
4096   19.0                      36.8                       1.45
peak of m's variance for 8 sets of couplings drawn from the fit's errors, each cooled through half as many temperatures, 512 spins (K): 24.44, 22.74, 10.88, 15.34, 36.15, 15.21, 4.28, 24.57
their standard deviation (K): 9.85
m at the lowest temperature (1.76 K), from the smallest cell to the largest: 0.946, 0.944, 0.964
the largest cell's strongest wavevector at the 37 temperatures below the peak: 0 0 0.5 at 32; 0 0 0.375 at 5
its highest m there: 0.964
changes of that wavevector where m > 0.7: 11.07–13.68 K, [0.0, 0.0, 0.5] to [0.0, 0.0, 0.375]

The lowest order after its own relaxation in r²SCAN+U+D4, polymorph S12
state         atoms  volume (Å³ an atom)  space group  E (eV)        gap (eV)  moments (μB)
lowest order  52     28.751               P2_1/m       -94616.79016  2.957     Cr +2.86,+2.86,+2.86,+2.86,+2.87,+2.87,+2.87,+2.87



Our DFT code, the lowest of the runs with spin–orbit coupling, polymorph S12. Fully relativistic potentials give this energy a zero of its own.
  R²SCAN+U gives a shell that isn't half full too little orbital moment, in an f shell by several times, so its orbital and total
  moments here are unreliable
Magnetization: |M| = 23.9941 μB,  M = (+0.0360, +0.1751, +23.9934) μB
E sigma→0 (E₀):  -94549.431471 eV
--- Hubbard shell moments (per corrected site; Tr N in electrons; μ in μ_B) ---
  shell 0 (Cr): Tr N=4.3766  μ_S=(+0.0047, +0.0227, +3.1101)  μ_L=(+0.0000, -0.0001, -0.0183)  μ=(+0.0047, +0.0226, +3.0918)
  shell 1 (Cr): Tr N=4.3766  μ_S=(+0.0047, +0.0227, +3.1102)  μ_L=(+0.0000, -0.0001, -0.0183)  μ=(+0.0047, +0.0226, +3.0919)
  shell 2 (Cr): Tr N=4.3766  μ_S=(+0.0047, +0.0227, +3.1102)  μ_L=(-0.0001, -0.0001, -0.0183)  μ=(+0.0046, +0.0226, +3.0919)
  shell 3 (Cr): Tr N=4.3766  μ_S=(+0.0047, +0.0227, +3.1101)  μ_L=(-0.0001, -0.0001, -0.0183)  μ=(+0.0046, +0.0226, +3.0918)
  shell 4 (Cr): Tr N=4.3753  μ_S=(+0.0047, +0.0227, +3.1117)  μ_L=(-0.0001, -0.0001, -0.0184)  μ=(+0.0046, +0.0226, +3.0933)
  (the other shells' lines are left out)



Peaks in that Monte Carlo, polymorph S12
spins  peak of m's variance (K)  maximum of smoothed C (K)  its height (k_B a spin)
512    13.08                     41.2                       1.69
1728   13.25                     44.3                       1.47
4096   29.13                     38.4                       1.69
peak of m's variance for 8 sets of couplings drawn from the fit's errors, each cooled through half as many temperatures, 512 spins (K): 25.38, 24.91, 7.72, 15.43, 11.62, 23.96, 6.54, 25.36
their standard deviation (K): 8.24
m at the lowest temperature (1.76 K), from the smallest cell to the largest: 0.958, 0.975, 0.641
the largest cell's strongest wavevector at the 44 temperatures below the peak: 0 0 0.375 at 38; 0 0 0.5 at 5; 0 0 0.25 at 1
its highest m there: 0.735

Our DFT code, high-frequency dielectric tensor by linear response in HSE06, polymorph S12, and the hybrid's share of exact exchange
  3.092    0.000   -0.000
  0.000    3.077    0.005
 -0.000    0.005    2.586
3 / trace = 3 / 8.755 = 0.343
Our DFT code warned that the k-mesh looks too coarse for this response.

On the structure relaxed in r2SCAN+EpsX+D4, polymorph S12 (52 atoms, P2_1/m, 28.07 Å³ an atom). The gaps are between the points of a coarse k-mesh, and so are upper limits
method and order              E (eV)        gap (eV)  net moment (μB)  moments (μB)
r2SCAN+EpsX+D4, lowest order  -94609.61515  6.239     24.0             Cr +2.78,+2.78,+2.78,+2.78,+2.78,+2.78,+2.78,+2.78
HSE06+D4, lowest order        -94405.79037  4.129     24.0             Cr +2.75,+2.75,+2.75,+2.75,+2.75,+2.75,+2.75,+2.75

The lowest order's own cell after that relaxation, and its moments over 0.3 μB, polymorph S12
a =  10.3392   0.0006  -0.0016  (Å; length 10.339)
b =  -0.0008  11.8774  -0.0101  (Å; length 11.877)
c =  -0.0032  -5.7955  11.8911  (Å; length 13.228)
element  fractional position   moment (μB)
Cr       0.8420 0.1524 0.5601  +2.78
Cr       0.6748 0.9019 0.5573  +2.78
Cr       0.3420 0.9019 0.5573  +2.78
Cr       0.1749 0.1524 0.5601  +2.78
Cr       0.8417 0.6518 0.5582  +2.78
Cr       0.6752 0.4026 0.5594  +2.78
Cr       0.3417 0.4025 0.5593  +2.78
Cr       0.1752 0.6518 0.5582  +2.78

Starting structure, polymorph S13, as r²SCAN+rVV10 relaxed it
atoms  volume (Å³ an atom)
52     27.533

Our DFT code, linear response in r²SCAN+U, polymorph S13, in a first state, with U in = Cr 4.0 eV, cell repeated 1×1×1
Crystal: 52 atoms, lattice volume = 1431.726 Å³
Cr (atom 40 and its equivalents): n₀ = 4.3877, χ₀ = -0.2869 eV⁻¹, χ = -0.1423 eV⁻¹, U = 3.543 eV
Cr (atom 41 and its equivalents): n₀ = 4.3877, χ₀ = -0.2869 eV⁻¹, χ = -0.1423 eV⁻¹, U = 3.543 eV
Cr (atom 42 and its equivalents): n₀ = 4.3889, χ₀ = -0.2866 eV⁻¹, χ = -0.1423 eV⁻¹, U = 3.539 eV
Cr (atom 43 and its equivalents): n₀ = 4.3900, χ₀ = -0.2865 eV⁻¹, χ = -0.1423 eV⁻¹, U = 3.538 eV
Cr (atom 44 and its equivalents): n₀ = 4.3900, χ₀ = -0.2865 eV⁻¹, χ = -0.1423 eV⁻¹, U = 3.538 eV
Cr (atom 45 and its equivalents): n₀ = 4.3889, χ₀ = -0.2866 eV⁻¹, χ = -0.1423 eV⁻¹, U = 3.539 eV
Cr (atom 46 and its equivalents): n₀ = 4.3877, χ₀ = -0.2869 eV⁻¹, χ = -0.1423 eV⁻¹, U = 3.543 eV
Cr (atom 47 and its equivalents): n₀ = 4.3877, χ₀ = -0.2869 eV⁻¹, χ = -0.1423 eV⁻¹, U = 3.543 eV

Our DFT code, linear response in r²SCAN+U, polymorph S13, in the lowest state of the search below, with U in = Cr 3.54 eV, cell repeated 1×1×1
Crystal: 52 atoms, lattice volume = 1431.726 Å³
Cr (atom 40 and its equivalents): n₀ = 4.4001, χ₀ = -0.2911 eV⁻¹, χ = -0.1436 eV⁻¹, U = 3.529 eV
Cr (atom 41 and its equivalents): n₀ = 4.4002, χ₀ = -0.2911 eV⁻¹, χ = -0.1436 eV⁻¹, U = 3.529 eV
Cr (atom 42 and its equivalents): n₀ = 4.4014, χ₀ = -0.2908 eV⁻¹, χ = -0.1436 eV⁻¹, U = 3.525 eV
Cr (atom 43 and its equivalents): n₀ = 4.4024, χ₀ = -0.2907 eV⁻¹, χ = -0.1436 eV⁻¹, U = 3.524 eV
Cr (atom 44 and its equivalents): n₀ = 4.4025, χ₀ = -0.2907 eV⁻¹, χ = -0.1436 eV⁻¹, U = 3.524 eV
Cr (atom 45 and its equivalents): n₀ = 4.4013, χ₀ = -0.2908 eV⁻¹, χ = -0.1436 eV⁻¹, U = 3.525 eV
Cr (atom 46 and its equivalents): n₀ = 4.4002, χ₀ = -0.2911 eV⁻¹, χ = -0.1436 eV⁻¹, U = 3.529 eV
Cr (atom 47 and its equivalents): n₀ = 4.4002, χ₀ = -0.2911 eV⁻¹, χ = -0.1436 eV⁻¹, U = 3.529 eV

U by element, polymorph S13. The U used comes from the state before the last search, as the mean over that element's sites, and the last column is how far it moves when recalculated in that search's lowest state
element  U used (eV)  from             change (eV)
Cr       3.54         linear response  -0.01

Occupation-matrix control in r²SCAN+U, polymorph S13, Cr with 3 electrons: 12 of 12 starts converged, and the lowest 10 end within 1 meV an ion of each other
above lowest (eV an ion)  gap (eV)  moments (μB)
0.0000                    3.05      Cr |m| 2.83 to 2.83

Our DFT code, U-ramping in r²SCAN+U, polymorph S13 (some columns)
ramp step   1: up U = 0.0000 eV  F+E_penalty+E_count = -94627.85432002 eV  (n_scf = 21, accepted)
ramp step   2: up U = 0.2500 eV  F+E_penalty+E_count = -94626.70657755 eV  (n_scf = 11, accepted)
ramp step   3: up U = 0.5000 eV  F+E_penalty+E_count = -94625.56606124 eV  (n_scf = 11, accepted)
ramp step   4: up U = 1.0000 eV  F+E_penalty+E_count = -94623.30642637 eV  (n_scf = 12, accepted)
ramp step   5: up U = 1.5000 eV  F+E_penalty+E_count = -94621.07492795 eV  (n_scf = 12, accepted)
ramp step   6: up U = 2.2500 eV  F+E_penalty+E_count = -94617.77961901 eV  (n_scf = 13, accepted)
ramp step   7: up U = 3.0000 eV  F+E_penalty+E_count = -94614.54583857 eV  (n_scf = 12, accepted)
ramp step   8: up U = 3.5400 eV  F+E_penalty+E_count = -94612.25530234 eV  (n_scf = 12, accepted)

The routes to the ground state at that U, polymorph S13. Each is named for its start, which the run is free to leave. The fillings tried have the nominal charge's count of electrons, or one within an electron of it. Where none of them beat the state that the search began with, an element's lowest filling is that state's
route                          E (eV)       gap (eV)  moments (μB)
lowest of all                  -94612.2553  3.053     Cr +2.83,+2.83,+2.83,+2.83,+2.83,+2.83,+2.83,+2.83
each element's lowest filling  -94612.2553  3.052     Cr +2.83,+2.83,+2.83,+2.83,+2.83,+2.83,+2.83,+2.83
Our code's search              -94612.2553  3.053     Cr +2.83,+2.83,+2.83,+2.83,+2.83,+2.83,+2.83,+2.83
U-ramping                      -94612.2553  3.053     Cr +2.83,+2.83,+2.83,+2.83,+2.83,+2.83,+2.83,+2.83

Unlike fillings after relaxation of the cell and atoms in r²SCAN+U+D4, polymorph S13. The spin orders are calculated on filling 1
state      atoms  volume (Å³ an atom)  space group  E (eV)        gap (eV)  moments (μB)
filling 1  52     28.553               C2/m         -94616.80918  2.926     Cr +2.87,+2.87,+2.86,+2.86,+2.86,+2.86,+2.87,+2.87
filling 2  52     28.339               C2/m         -94606.73756  2.936     Cr +0.96,+0.96,+0.96,+0.96,+0.96,+0.96,+0.96,+0.96

The same in HSE06+D4, polymorph S13
state      E (eV)        gap (eV)  moments (μB)
filling 1  -94405.79638  4.025     Cr +2.79,+2.79,+2.78,+2.78,+2.78,+2.78,+2.79,+2.79
filling 2  -94396.91192  3.524     Cr +0.93,+0.93,+0.93,+0.93,+0.93,+0.93,+0.93,+0.93

The primitive cell to which the supercells and wavevectors below refer, and its spins, polymorph S13
a =   5.9824 -10.4050   0.0048  (Å; length 12.002)
b = -12.0022  -0.0018  -0.0104  (Å; length 12.002)
c =   2.0573   3.5105 -11.8860  (Å; length 12.563)
element  fractional position   moment (μB)
Cr       0.1067 0.5076 0.5453  +2.87
Cr       0.9398 0.6745 0.5454  +2.87
Cr       0.6064 0.5081 0.5455  +2.86
Cr       0.4399 0.6746 0.5453  +2.86
Cr       0.1068 0.0077 0.5455  +2.86
Cr       0.9403 0.1743 0.5455  +2.86
Cr       0.6068 0.0078 0.5454  +2.87
Cr       0.4399 0.1746 0.5454  +2.87

Collinear spin orders in r²SCAN+U, polymorph S13: the lowest 14 of 33, each against parallel spins in its own supercell (rows of the matrix on the primitive cell)
supercell    spins             above parallel (meV a primitive cell)  gap (eV)
100/010/002  dddddddduuuuuuuu  -0.001                                 2.95
100/010/002  ddddddddduuuuuuu  22.213                                 2.95
110/020/001  uuuuudduddddduud  31.271                                 2.96
101/011/002  duuduuuuudduuddd  37.883                                 3.00
101/010/002  duuuduuuuddduddu  38.963                                 2.98
101/010/002  duudduududduuddu  58.521                                 2.98
110/020/001  udddduddduuuuduu  59.085                                 2.98
200/010/001  uuuudduudddduudd  60.582                                 3.00
100/010/001  udduduud          61.343                                 3.02
101/010/002  dddduuuuuuuudddd  62.847                                 3.01
100/010/001  uuuudddd          62.867                                 3.03
110/020/001  duuududduddduduu  63.593                                 3.00
100/010/002  udduduudduuddddu  68.174                                 3.01
100/010/002  uduudddddddduuuu  69.349                                 3.01

The order that is called the lowest from here on, polymorph S13
uuuuuuuu in 100/010/001
It lies 0.001 meV a primitive cell above dddddddduuuuuuuu in 100/010/002, and is taken because a near-tie goes to the earlier supercell in a fixed list, and to parallel spins.

Heisenberg fit, E = −Σ J s·s′ over pairs of unit spins within 12.75 Å, polymorph S13: 33 orders, rms energy 95.527 meV, rms miss of an order that is left out 0.600 meV
pair   distance (Å)  pairs a cell  J (meV)         error (meV)
Cr–Cr  3.46–3.47     12            6.823           0.013
Cr–Cr  5.99–6.01     24            0.298           0.008
Cr–Cr  6.92–6.94     12            -0.058          0.009
Cr–Cr  9.16–9.18     20            -0.004          0.008
Cr–Cr  9.18–9.18     4             not determined
Cr–Cr  10.38–10.40   8             -0.001          0.010
Cr–Cr  10.40–10.41   16            -0.003          0.009
Cr–Cr  12.00–12.00   16            0.001           0.005
Cr–Cr  12.02–12.02   8             -0.006          0.009
Cr–Cr  12.04–12.06   16            0.003           0.007
Cr–Cr  12.48–12.50   12            0.016           0.009
Cr–Cr  12.50–12.51   12            -0.026          0.010
Cr–Cr  12.53–12.54   8             -0.006          0.010
Cr–Cr  12.56–12.56   8             -0.004          0.008

Our DFT code, HSE06, polymorph S13, the lowest order, run in supercell 100/010/002
Crystal: 104 atoms, lattice volume = 2969.474 Å³
Magnetization: 48.0000 μB (472.0000 up, 424.0000 down)
Absolute magnetization: 54.3231 μB (∫|ρ↑−ρ↓|, with the PAW one-centre terms)
E sigma→0 (E₀):  -188791.751999 eV

Our DFT code, HSE06, polymorph S13, a rival (dddddddduuuuuuuu in 100/010/002), run in supercell 100/010/002
Crystal: 104 atoms, lattice volume = 2969.474 Å³
Magnetization: 0.0000 μB (448.0000 up, 448.0000 down)
Absolute magnetization: 54.3230 μB (∫|ρ↑−ρ↓|, with the PAW one-centre terms)
E sigma→0 (E₀):  -188791.752007 eV

That rival above the lowest order, polymorph S13. It is the closest among the orders that fit one supercell with the lowest, kept their moments before the hybrid and differ from it in the fitted pairs' alignments. The hybrid's difference is rounded to a hundredth of a meV
functional  meV a primitive cell
r²SCAN+U    -0.001
HSE06       -0.000

Classical Monte Carlo on the fitted couplings, without anisotropy, polymorph S13. Those that aren't determined keep the damped fit's own values. The order parameter m is the root of the spins' share in their strongest wavevector, and the other columns are the largest cell's. χ is from the net moment's mean square with nothing subtracted, so in a cell with a net moment it grows with the cell
T (K)  m, 512 spins  m, 1728 spins  m, 4096 spins  C (k_B a spin)  χ (μB/T a spin)  net moment / saturation  wavevector
5      0.738         0.798          0.820          1.03            5.44             0.057                    0 0 0.5
6.27   0.811         0.674          0.719          0.98            11.3             0.088                    0 0 0.5
8.32   0.659         0.675          0.732          1.10            13.6             0.115                    0 0 0.5
10.3   0.739         0.775          0.731          0.95            13.3             0.122                    0 0 0.5
13.7   0.734         0.653          0.650          1.14            27.8             0.207                    0 0 0.375
18.1   0.629         0.638          0.547          1.09            8.46             0.135                    0 0 0.375
22.4   0.608         0.574          0.471          1.19            14.7             0.201                    0 0 0.5
29.7   0.573         0.505          0.447          1.23            7.01             0.156                    0 0 0.25
39.5   0.465         0.349          0.279          1.53            6.19             0.166                    0 0 0.375
50     0.306         0.192          0.134          1.47            0.76             0.065                    0 0 0.25
64.7   0.240         0.144          0.098          0.86            0.197            0.038                    0 0 0.25
80     0.223         0.131          0.088          0.54            0.0921           0.029                    0 0.125 0.75
